# A search for the whole electrode reaction for S1: ZnSb12O19

Its self-consistent runs, the preliminary ones and those for corrections included. Energies and band edges depend on the cutoff and k-points, and different programs and functionals share no zero
| Program | Functional | Cutoff (eV) | Cell | Å³/atom | k-points | Energy (eV) | Pressure (GPa) | Largest force (eV/Å) |
| --- | --- | --- | --- | --- | --- | --- | --- | --- |
| VASP | r2scan+rvv10 (spin) | 500 | Sb8O12 | 16.799 | 8 | −300.57748 |  | 0.0782 |
| VASP | r2scan+rvv10 | 600 | Sb8O12 | 16.340 | 6 | −300.61836 | 0.065 | 0.0147 |
| VASP | r2scan+rvv10 | 600 | Sb8O12 | 16.340 | 18 | −300.62716 | 0.037 | 0.0147 |
| VASP | r2scan+rvv10 (spin) | 500 | Zn4Sb8O16 | 15.572 | 6 | −371.18231 |  | 0.1352 |
| VASP | r2scan+rvv10 | 600 | Zn4Sb8O16 | 15.247 | 5 | −371.21574 | −0.005 | 0.0056 |
| VASP | r2scan+rvv10 | 600 | Zn4Sb8O16 | 15.247 | 12 | −371.22190 | 0.154 | 0.0061 |
| VASP | r2scan+rvv10 (spin) | 500 | Sb8O12 | 18.829 | 3 | −300.31482 |  | 0.0093 |
| VASP | r2scan+rvv10 | 600 | Sb8O12 | 17.194 | 3 | −300.48117 | −0.010 | 0.0025 |
| VASP | r2scan+rvv10 | 600 | Sb8O12 | 17.194 | 8 | −300.53148 | −0.084 | 0.0152 |
| VASP | r2scan+rvv10 (spin) | 500 | Li2O1 | 7.961 | 16 | −19.90133 |  | 0.0000 |
| VASP | r2scan+rvv10 | 600 | Li2O1 | 7.968 | 10 | −19.90801 | 0.002 | 0.0000 |
| VASP | r2scan+rvv10 | 600 | Li2O1 | 7.968 | 35 | −19.90823 | 0.003 | 0.0000 |
| VASP | r2scan+rvv10 (spin) | 500 | Li6Sb2 | 19.622 | 8 | −80.78822 |  | 0.0083 |
| VASP | r2scan+rvv10 | 600 | Li6Sb2 | 19.626 | 8 | −80.82006 | −0.002 | 0.0026 |
| VASP | r2scan+rvv10 | 600 | Li6Sb2 | 19.626 | 24 | −80.86801 | −0.195 | 0.0036 |
| VASP | r2scan+rvv10 (spin) | 500 | Li2Zn2 | 14.240 | 10 | −25.86136 |  | 0.0000 |
| VASP | r2scan+rvv10 | 600 | Li2Zn2 | 14.127 | 10 | −25.86707 | 0.001 | 0.0000 |
| VASP | r2scan+rvv10 (spin) | 500 | Li2Zn2 | 14.127 | 22 | −25.86771 |  | 0.0000 |
| VASP | r2scan+rvv10 | 500 | Li2Zn2 | 14.127 | 22 | −25.86771 |  | 0.0000 |
| VASP | r2scan+rvv10 | 600 | Li2Zn2 | 14.127 | 73 | −25.89588 | −0.265 | 0.0000 |
